# Thermodynamic integration for F2-1: KEr3Te3Br18Cl4

Its self-consistent runs, the preliminary ones and those for corrections included. Energies and band edges depend on the cutoff and k-points, and different programs and functionals share no zero
| Program | Functional | Cutoff (eV) | Cell | Å³/atom | k-points | Energy (eV) | Pressure (GPa) | Largest force (eV/Å) |
| --- | --- | --- | --- | --- | --- | --- | --- | --- |
| VASP | r2scan+rvv10 (4f in the core) | 600 | K2Er6Te6Br36Cl8 | 33.648 | 6 | −961.08742 | 0.032 | 0.0272 |
| VASP | r2scan+rvv10 (4f in the core) | 600 | K4Er12Te12Br72Cl16 | 35.758 | 2 | −1895.16019 | −0.320 | 2.7697 |
| VASP | r2scan+rvv10 (4f in the core) | 600 | K4Er12Te12Br72Cl16 | 37.884 | 2 | −1897.93756 | −0.962 | 3.5306 |
| VASP | r2scan+rvv10 (4f in the core) | 600 | K4Er12Te12Br72Cl16 | 39.084 | 2 | −1877.25207 | 0.252 | 4.6429 |
| VASP | r2scan+rvv10 (4f in the core) | 600 | K4Er12Te12Br72Cl16 | 34.421 | 2 | −1918.09366 | −0.616 | 2.2224 |
| VASP | r2scan+rvv10 (4f in the core) | 600 | K4Er12Te12Br72Cl16 | 42.173 | 2 | −1875.85173 | −0.779 | 5.1968 |
| VASP | r2scan+rvv10 (4f in the core) | 600 | K4Er12Te12Br72Cl16 | 39.114 | 2 | −1879.98637 | 0.035 | 3.3688 |
| VASP | r2scan+rvv10 (4f in the core) | 600 | K4Er12Te12Br72Cl16 | 37.841 | 2 | −1904.91668 | −0.478 | 3.3141 |
| VASP | r2scan+rvv10 (4f in the core) | 600 | K4Er12Te12Br72Cl16 | 36.020 | 2 | −1910.13280 | −0.082 | 2.2902 |
| VASP | r2scan+rvv10 (4f in the core) | 600 | K4Er12Te12Br72Cl16 | 39.779 | 2 | −1879.77794 | −0.541 | 4.1391 |
| VASP | r2scan+rvv10 (4f in the core) | 600 | K4Er12Te12Br72Cl16 | 35.741 | 2 | −1912.11461 | −0.579 | 2.1410 |
| VASP | r2scan+rvv10 (4f in the core) | 600 | K4Er12Te12Br72Cl16 | 34.896 | 2 | −1917.54146 | −0.301 | 1.4440 |
| VASP | r2scan+rvv10 (4f in the core) | 600 | K4Er12Te12Br72Cl16 | 34.646 | 2 | −1914.60864 | −0.121 | 2.0951 |
| VASP | r2scan+rvv10 (4f in the core) | 600 | K4Er12Te12Br72Cl16 | 39.632 | 2 | −1867.34191 | 0.097 | 5.4325 |
